# A search under pressure: Y2V4Cu3O16

DFT here is VASP in r²SCAN+rVV10.

S32 at 10 GPa, as DFT relaxed it:
P-1; a 4.747, b 6.328, c 9.731, α 74.1, β 76.8, γ 71.2
Y 2i 0.342 0.270 0.054
V 2i 0.297 0.647 0.697
V 2i 0.992 0.198 0.800
Cu 2i 0.671 0.041 0.600
Cu 1g 0.000 0.500 0.500
O 2i 0.069 0.188 0.279
O 2i 0.739 0.567 0.364
O 2i 0.540 0.462 0.151
O 2i 0.263 0.929 0.085
O 2i 0.854 0.259 0.630
O 2i 0.678 0.001 0.207
O 2i 0.478 0.204 0.435
O 2i 0.996 0.379 0.905
Y has 8 O at 2.24–2.37 Å; V has 4 O at 1.67–1.81 Å; Cu has 4 or 5 O at 1.89–2.22 Å.

VASP's OSZICAR for S32 at 10 GPa, and the stress from its OUTCAR, to which the script adds a correction for the finite basis (the Pulay stress):
       N       E                     dE             d eps       ncg     rms          rms(c)
DAV:   1     0.481168656946E+04    0.48117E+04   -0.98716E+04 17536   0.213E+03
DAV:   2     0.626030045215E+03   -0.41857E+04   -0.40367E+04 22772   0.112E+03
DAV:   3    -0.248766532858E+03   -0.87480E+03   -0.80454E+03 30720   0.521E+02
DAV:   4    -0.409332096000E+03   -0.16057E+03   -0.15284E+03 32608   0.292E+02
DAV:   5    -0.431806654770E+03   -0.22475E+02   -0.21982E+02 32736   0.993E+01
DAV:   6    -0.435638340914E+03   -0.38317E+01   -0.37677E+01 32728   0.459E+01    0.825E+01
DAV:   7    -0.296400203194E+03    0.13924E+03   -0.91462E+01 29344   0.111E+02    0.634E+01
DAV:   8    -0.291358263283E+03    0.50419E+01   -0.95083E+01 31608   0.967E+01    0.501E+01
DAV:   9    -0.289005384784E+03    0.23529E+01   -0.21759E+01 30304   0.983E+01    0.454E+01
DAV:  10    -0.288316284964E+03    0.68910E+00   -0.37464E+00 32088   0.233E+01    0.182E+01
DAV:  11    -0.289324421909E+03   -0.10081E+01   -0.21217E+00 31760   0.171E+01    0.113E+01
DAV:  12    -0.288462107728E+03    0.86231E+00   -0.10906E+00 31160   0.215E+01    0.488E+00
DAV:  13    -0.288555987429E+03   -0.93880E-01   -0.24487E-01 30224   0.691E+00    0.358E+00
DAV:  14    -0.288441141328E+03    0.11485E+00   -0.25509E-01 30984   0.879E+00    0.960E-01
DAV:  15    -0.288445669346E+03   -0.45280E-02   -0.55301E-02 30104   0.246E+00    0.536E-01
DAV:  16    -0.288443895620E+03    0.17737E-02   -0.91197E-03 30224   0.159E+00    0.485E-01
DAV:  17    -0.288444363888E+03   -0.46827E-03   -0.45923E-03 31000   0.492E-01    0.298E-01
DAV:  18    -0.288444165900E+03    0.19799E-03   -0.87906E-04 31136   0.373E-01    0.156E-01
DAV:  19    -0.288444228164E+03   -0.62264E-04   -0.46719E-04 31432   0.236E-01    0.893E-02
DAV:  20    -0.288444226679E+03    0.14849E-05   -0.57781E-05 22640   0.954E-02
   1 F= -.28844423E+03 E0= -.28844423E+03  d E =-.574294E-14  mag=     3.0000
  in kB      88.62460    88.12864    88.36494     0.16900    -0.36803     0.18667
  external pressure =       88.37 kB  Pullay stress =        0.00 kB

S1 at 10 GPa, as DFT relaxed it:
P-1; a 4.953, b 6.317, c 9.795, α 99.3, β 101.3, γ 111.8
Y 2i 0.379 0.228 0.060
V 2i 0.077 0.837 0.694
V 2i 0.832 0.295 0.816
Cu 2i 0.286 0.369 0.642
Cu 1f 0.500 0.000 0.500
O 2i 0.716 0.331 0.289
O 2i 0.698 0.931 0.368
O 2i 0.980 0.050 0.145
O 2i 0.802 0.566 0.078
O 2i 0.859 0.180 0.649
O 2i 0.313 0.506 0.212
O 2i 0.240 0.319 0.434
O 2i 0.621 0.118 0.906
Y has 8 O at 2.26–2.35 Å; V has 4 O at 1.64–1.76 Å; Cu has 4 or 5 O at 1.86–2.03 Å.

VASP's OSZICAR for S1 at 10 GPa, and the stress from its OUTCAR, to which the script adds a correction for the finite basis (the Pulay stress):
       N       E                     dE             d eps       ncg     rms          rms(c)
DAV:   1     0.478117827757E+04    0.47812E+04   -0.98866E+04 17488   0.212E+03
DAV:   2     0.630106183487E+03   -0.41511E+04   -0.40012E+04 22840   0.112E+03
DAV:   3    -0.247745554116E+03   -0.87785E+03   -0.80836E+03 30928   0.522E+02
DAV:   4    -0.408373896991E+03   -0.16063E+03   -0.15314E+03 32672   0.293E+02
DAV:   5    -0.430751215794E+03   -0.22377E+02   -0.21891E+02 32736   0.983E+01
DAV:   6    -0.434604527618E+03   -0.38533E+01   -0.37898E+01 32728   0.457E+01    0.815E+01
DAV:   7    -0.296428950806E+03    0.13818E+03   -0.91836E+01 29656   0.111E+02    0.622E+01
DAV:   8    -0.292216677432E+03    0.42123E+01   -0.96174E+01 31416   0.987E+01    0.509E+01
DAV:   9    -0.289099672376E+03    0.31170E+01   -0.22496E+01 30400   0.978E+01    0.458E+01
DAV:  10    -0.288658688433E+03    0.44098E+00   -0.37030E+00 31512   0.186E+01    0.213E+01
DAV:  11    -0.290003811616E+03   -0.13451E+01   -0.29799E+00 31768   0.248E+01    0.126E+01
DAV:  12    -0.288898016660E+03    0.11058E+01   -0.11322E+00 31240   0.216E+01    0.632E+00
DAV:  13    -0.288872574634E+03    0.25442E-01   -0.36801E-01 32672   0.441E+00    0.317E+00
DAV:  14    -0.288811783667E+03    0.60791E-01   -0.11323E-01 32240   0.444E+00    0.125E+00
DAV:  15    -0.288808139625E+03    0.36440E-02   -0.45192E-02 30832   0.225E+00    0.607E-01
DAV:  16    -0.288808847714E+03   -0.70809E-03   -0.85407E-03 31960   0.144E+00    0.471E-01
DAV:  17    -0.288808332054E+03    0.51566E-03   -0.82683E-03 30064   0.163E+00    0.295E-01
DAV:  18    -0.288807744527E+03    0.58753E-03   -0.12238E-03 30536   0.555E-01    0.154E-01
DAV:  19    -0.288807728183E+03    0.16344E-04   -0.86041E-04 32160   0.302E-01    0.927E-02
DAV:  20    -0.288807725882E+03    0.23015E-05   -0.16986E-04 28200   0.151E-01    0.671E-02
DAV:  21    -0.288807688054E+03    0.37828E-04   -0.22805E-05 16432   0.898E-02    0.297E-02
DAV:  22    -0.288807693744E+03   -0.56903E-05   -0.16398E-04 24240   0.787E-02    0.228E-02
DAV:  23    -0.288807690094E+03    0.36508E-05   -0.51744E-06 11976   0.534E-02
   1 F= -.28880769E+03 E0= -.28880769E+03  d E =-.488601E-27  mag=     3.0000
  in kB      92.73560    91.96843    92.81757     0.27865    -0.21838     0.35006
  external pressure =       92.51 kB  Pullay stress =        0.00 kB

S4 at 10 GPa, as DFT relaxed it:
P1; a 4.988, b 6.323, c 9.729, α 99.3, β 99.8, γ 112.4
Y 0.679 0.266 0.477
Y 0.920 0.811 0.358
V 0.382 0.879 0.113
V 0.203 0.197 0.724
V 0.152 0.336 0.236
V 0.462 0.740 0.603
Cu 0.720 0.449 0.037
Cu 0.791 0.024 0.923
Cu 0.003 0.662 0.775
O 0.994 0.359 0.707
O 0.000 0.964 0.792
O 0.274 0.088 0.566
O 0.104 0.605 0.497
O 0.142 0.207 0.069
O 0.579 0.110 0.045
O 0.613 0.546 0.627
O 0.514 0.370 0.849
O 0.329 0.990 0.275
O 0.513 0.473 0.340
O 0.440 0.851 0.772
O 0.052 0.703 0.986
O 0.931 0.159 0.326
O 0.682 0.925 0.517
O 0.589 0.721 0.132
O 0.002 0.536 0.213
Y has 8 O at 2.25–2.36 Å; V has 4 O at 1.65–1.74 Å; Cu has 4 or 5 O at 1.82–2.19 Å.

VASP's OSZICAR for S4 at 10 GPa, and the stress from its OUTCAR, to which the script adds a correction for the finite basis (the Pulay stress):
       N       E                     dE             d eps       ncg     rms          rms(c)
DAV:   1     0.479087231168E+04    0.47909E+04   -0.98714E+04 17480   0.212E+03
DAV:   2     0.634507050264E+03   -0.41564E+04   -0.40064E+04 22816   0.112E+03
DAV:   3    -0.247033360158E+03   -0.88154E+03   -0.81224E+03 30888   0.523E+02
DAV:   4    -0.408539073631E+03   -0.16151E+03   -0.15408E+03 32584   0.295E+02
DAV:   5    -0.430998726648E+03   -0.22460E+02   -0.21980E+02 32720   0.997E+01
DAV:   6    -0.434838680216E+03   -0.38400E+01   -0.37779E+01 32736   0.462E+01    0.820E+01
DAV:   7    -0.296543808585E+03    0.13829E+03   -0.92141E+01 29584   0.111E+02    0.627E+01
DAV:   8    -0.292006566715E+03    0.45372E+01   -0.96223E+01 31544   0.983E+01    0.507E+01
DAV:   9    -0.289108589714E+03    0.28980E+01   -0.21398E+01 29680   0.962E+01    0.457E+01
DAV:  10    -0.288706076066E+03    0.40251E+00   -0.38375E+00 31288   0.197E+01    0.205E+01
DAV:  11    -0.289990403791E+03   -0.12843E+01   -0.28451E+00 31760   0.236E+01    0.122E+01
DAV:  12    -0.288988873172E+03    0.10015E+01   -0.96063E-01 31248   0.199E+01    0.678E+00
DAV:  13    -0.288914660249E+03    0.74213E-01   -0.41213E-01 32704   0.520E+00    0.315E+00
DAV:  14    -0.288868749294E+03    0.45911E-01   -0.92727E-02 32240   0.366E+00    0.167E+00
DAV:  15    -0.288862263626E+03    0.64857E-02   -0.47053E-02 30840   0.218E+00    0.660E-01
DAV:  16    -0.288862134162E+03    0.12946E-03   -0.64931E-03 31648   0.981E-01    0.481E-01
DAV:  17    -0.288862033639E+03    0.10052E-03   -0.57637E-03 31568   0.874E-01    0.312E-01
DAV:  18    -0.288861858886E+03    0.17475E-03   -0.11317E-03 30072   0.365E-01    0.182E-01
DAV:  19    -0.288861825399E+03    0.33487E-04   -0.74990E-04 30488   0.278E-01    0.111E-01
DAV:  20    -0.288861778968E+03    0.46431E-04   -0.23197E-04 29144   0.199E-01    0.683E-02
DAV:  21    -0.288861764600E+03    0.14367E-04   -0.12778E-05 14296   0.596E-02    0.472E-02
DAV:  22    -0.288861756211E+03    0.83896E-05   -0.10827E-04 25736   0.708E-02    0.916E-03
DAV:  23    -0.288861756020E+03    0.19100E-06   -0.38966E-06 11928   0.402E-02
   1 F= -.28886176E+03 E0= -.28886176E+03  d E =-.158996E-46  mag=     3.0000
  in kB      91.64986    91.95899    91.61693    -0.18107     0.24007    -0.06706
  external pressure =       91.74 kB  Pullay stress =        0.00 kB

CuO at 10 GPa, as DFT relaxed it:
C2/c; a 4.568, b 3.332, c 5.087, α 90.0, β 99.1, γ 90.0
Cu 4c 0.250 0.250 0.000
O 4e 0.500 0.921 0.250
Cu has 4 O at 1.91–1.93 Å.

VASP's OSZICAR for CuO at 10 GPa, and the stress from its OUTCAR, to which the script adds a correction for the finite basis (the Pulay stress):
       N       E                     dE             d eps       ncg     rms          rms(c)
DAV:   1     0.435562519354E+03    0.43556E+03   -0.19750E+04 33248   0.156E+03
DAV:   2    -0.983459787807E+01   -0.44540E+03   -0.39654E+03 36098   0.572E+02
DAV:   3    -0.500982178774E+02   -0.40264E+02   -0.38542E+02 43034   0.200E+02
DAV:   4    -0.512815639637E+02   -0.11833E+01   -0.11788E+01 43040   0.435E+01
DAV:   5    -0.513310067664E+02   -0.49443E-01   -0.49434E-01 45928   0.844E+00
DAV:   6    -0.513324472382E+02   -0.14405E-02   -0.14404E-02 45756   0.117E+00    0.221E+01
DAV:   7    -0.358135183387E+02    0.15519E+02   -0.15062E+01 43078   0.735E+01    0.250E+01
DAV:   8    -0.356965975483E+02    0.11692E+00   -0.19469E+00 50846   0.144E+01    0.190E+01
DAV:   9    -0.355686806994E+02    0.12792E+00   -0.69008E-01 46222   0.115E+01    0.817E+00
DAV:  10    -0.355937907733E+02   -0.25110E-01   -0.22890E-01 65432   0.794E+00    0.217E+00
DAV:  11    -0.355757294400E+02    0.18061E-01   -0.37310E-02 50506   0.307E+00    0.119E+00
DAV:  12    -0.355641533593E+02    0.11576E-01   -0.30706E-02 61562   0.316E+00    0.391E-01
DAV:  13    -0.355647657836E+02   -0.61242E-03   -0.51223E-03 39272   0.899E-01    0.189E-01
DAV:  14    -0.355649437679E+02   -0.17798E-03   -0.36311E-04 54566   0.357E-01    0.822E-02
DAV:  15    -0.355649942088E+02   -0.50441E-04   -0.17075E-04 39284   0.137E-01    0.581E-02
DAV:  16    -0.355649895971E+02    0.46117E-05   -0.17591E-05 46476   0.171E-01    0.126E-02
DAV:  17    -0.355649918077E+02   -0.22106E-05   -0.89224E-06 38686   0.332E-02    0.694E-03
DAV:  18    -0.355649939702E+02   -0.21625E-05   -0.62328E-07 23132   0.145E-02    0.561E-03
DAV:  19    -0.355649934356E+02    0.53464E-06   -0.54234E-07 21780   0.101E-02
   1 F= -.35564993E+02 E0= -.35562679E+02  d E =-.462836E-02  mag=     1.8837
  in kB      89.62111    89.76228    90.68007    -0.00000     0.00000     0.05111
  external pressure =       90.02 kB  Pullay stress =        0.00 kB

V2CuO6 at 10 GPa, as DFT relaxed it:
P-1; a 3.478, b 4.773, c 6.197, α 68.0, β 88.9, γ 69.8
V 2i 0.181 0.629 0.150
Cu 1b 0.000 0.000 0.500
O 2i 0.017 0.965 0.213
O 2i 0.313 0.313 0.405
O 2i 0.313 0.380 0.934
V has 5 O at 1.65–2.05 Å, not counting any longer bonds; Cu has 4 O at 1.85–2.05 Å.

VASP's OSZICAR for V2CuO6 at 10 GPa, and the stress from its OUTCAR, to which the script adds a correction for the finite basis (the Pulay stress):
       N       E                     dE             d eps       ncg     rms          rms(c)
DAV:   1     0.166621680535E+04    0.16662E+04   -0.38228E+04 19472   0.210E+03
DAV:   2     0.150529316603E+03   -0.15157E+04   -0.14516E+04 24832   0.109E+03
DAV:   3    -0.127787393685E+03   -0.27832E+03   -0.25975E+03 32538   0.468E+02
DAV:   4    -0.153816098716E+03   -0.26029E+02   -0.25321E+02 34632   0.175E+02
DAV:   5    -0.154789451559E+03   -0.97335E+00   -0.95117E+00 33120   0.293E+01
DAV:   6    -0.154841314313E+03   -0.51863E-01   -0.51087E-01 34288   0.766E+00    0.401E+01
DAV:   7    -0.994411242818E+02    0.55400E+02   -0.31003E+01 32112   0.112E+02    0.258E+01
DAV:   8    -0.981464437174E+02    0.12947E+01   -0.27722E+01 33712   0.977E+01    0.229E+01
DAV:   9    -0.962588624711E+02    0.18876E+01   -0.85831E+00 33701   0.785E+01    0.195E+01
DAV:  10    -0.963301813113E+02   -0.71319E-01   -0.11526E+00 34200   0.149E+01    0.137E+01
DAV:  11    -0.962323002430E+02    0.97881E-01   -0.19696E+00 32592   0.326E+01    0.631E+00
DAV:  12    -0.960603583367E+02    0.17194E+00   -0.69026E-01 32952   0.221E+01    0.257E+00
DAV:  13    -0.960598669224E+02    0.49141E-03   -0.53105E-02 33568   0.450E+00    0.212E+00
DAV:  14    -0.960684864686E+02   -0.86195E-02   -0.17969E-02 34856   0.258E+00    0.137E+00
DAV:  15    -0.960629476125E+02    0.55389E-02   -0.12421E-02 33256   0.159E+00    0.696E-01
DAV:  16    -0.960582001203E+02    0.47475E-02   -0.67130E-03 32496   0.195E+00    0.223E-01
DAV:  17    -0.960579905607E+02    0.20956E-03   -0.30547E-03 33584   0.121E+00    0.138E-01
DAV:  18    -0.960578225304E+02    0.16803E-03   -0.33327E-04 33400   0.374E-01    0.451E-02
DAV:  19    -0.960578192577E+02    0.32727E-05   -0.81815E-05 32720   0.135E-01    0.247E-02
DAV:  20    -0.960578213960E+02   -0.21383E-05   -0.68226E-06 12320   0.516E-02
   1 F= -.96057821E+02 E0= -.96057821E+02  d E =-.149908E-23  mag=     0.9998
  in kB      87.01677    86.61897    86.46212     0.07465    -0.10807    -0.08021
  external pressure =       86.70 kB  Pullay stress =        0.00 kB

YVO4 at 10 GPa, as DFT relaxed it:
I41/a (origin choice 1); a 4.935, b 4.935, c 10.907, α 90.0, β 90.0, γ 90.0
Y 4b 0.500 0.500 0.000
V 4a 0.000 0.000 0.000
O 16f 0.253 0.151 0.083
Y has 8 O at 2.30–2.32 Å; V has 4 O at 1.71 Å.

VASP's OSZICAR for YVO4 at 10 GPa, and the stress from its OUTCAR, to which the script adds a correction for the finite basis (the Pulay stress):
       N       E                     dE             d eps       ncg     rms          rms(c)
DAV:   1    -0.157609314045E+03   -0.15761E+03   -0.23686E+00  9104   0.169E+01    0.151E+00
DAV:   2    -0.157613971465E+03   -0.46574E-02   -0.19497E-01  9384   0.585E+00    0.100E+00
DAV:   3    -0.157607764993E+03    0.62065E-02   -0.22702E-02  9968   0.377E+00    0.613E-01
DAV:   4    -0.157605106294E+03    0.26587E-02   -0.14826E-02 10256   0.131E+00    0.548E-01
DAV:   5    -0.157605168141E+03   -0.61847E-04   -0.25990E-03  9072   0.332E-01    0.554E-01
DAV:   6    -0.157605235641E+03   -0.67500E-04   -0.15991E-04 10432   0.124E-01    0.595E-01
DAV:   7    -0.157605088782E+03    0.14686E-03   -0.33444E-03  9424   0.475E-01    0.325E-01
DAV:   8    -0.157605129301E+03   -0.40519E-04   -0.40450E-04  9840   0.145E-01    0.357E-01
DAV:   9    -0.157605010460E+03    0.11884E-03   -0.97251E-05 10072   0.855E-02    0.212E-01
DAV:  10    -0.157604931686E+03    0.78774E-04   -0.26724E-04  9984   0.123E-01    0.725E-03
DAV:  11    -0.157604935653E+03   -0.39675E-05   -0.35930E-05  7080   0.405E-02    0.170E-02
DAV:  12    -0.157604934655E+03    0.99800E-06   -0.22318E-06  3936   0.267E-02
   1 F= -.15760493E+03 E0= -.15760493E+03  d E =-.289552E-66
  in kB      92.92131    92.92131    92.61040     0.00004     0.00000    -0.00000
  external pressure =       92.82 kB  Pullay stress =        0.00 kB

Further known sources of error: the choice of spin order or orbital filling.
